# Self-consistent phonons for PdCl2: TlPd2Cl5

Its self-consistent runs, the preliminary ones and those for corrections included. Energies and band edges depend on the cutoff and k-points, and different programs and functionals share no zero. A gap that is reported also takes in k-points off these meshes
| Program | Functional | Cutoff (eV) | Cell | Å³/atom | k-points | Energy (eV) | Band edges on its mesh (eV) | Pressure (GPa) | Largest force (eV/Å) |
| --- | --- | --- | --- | --- | --- | --- | --- | --- | --- |
| Our DFT code | r2scan+rvv10 | 500 | Pd2Cl4 | 21.655 | 26 | −18303.60900 | 6.0411 6.9070 | 0.060 | 0.0063 |
| Our DFT code | r2scan+rvv10 | 500 | Pd2Cl4 | 21.671 | 46 | −18303.60901 | 5.9623 6.9116 | −0.000 | 0.0001 |
| Our DFT code | r2scan+rvv10 | 500 | Pd2Cl4 | 21.671 | 92 | −18303.60904 | 6.0295 6.8306 | −0.000 | 0.0001 |
| Our DFT code | r2scan+rvv10 | 500 | Pd2Cl4 | 21.671 | 88 | −18303.60904 | 6.0055 6.8454 | −0.000 | 0.0001 |
| Our DFT code | r2scan+rvv10 | 500 | Pd2Cl4 | 21.671 | 96 | −18303.60905 | 5.9990 6.8446 | −0.000 | 0.0001 |
| Our DFT code | r2scan+rvv10 | 500 | Pd16Cl32 | 22.236 | 12 | −146426.22889 | 5.6699 6.4708 | 0.529 | 2.2456 |
| Our DFT code | r2scan+rvv10 | 500 | Pd16Cl32 | 22.236 | 12 | −146426.93083 | 5.6453 6.4558 | −0.269 | 1.8826 |
| Our DFT code | r2scan+rvv10 | 500 | Pd16Cl32 | 22.236 | 12 | −146426.53581 | 5.6439 6.4388 | −0.699 | 1.7900 |
| Our DFT code | r2scan+rvv10 | 500 | Pd16Cl32 | 22.236 | 12 | −146426.89302 | 5.6548 6.4799 | −0.324 | 1.6664 |
| Our DFT code | r2scan+rvv10 | 500 | Pd16Cl32 | 22.236 | 12 | −146426.43846 | 5.6629 6.4671 | 0.122 | 2.0804 |
| Our DFT code | r2scan+rvv10 | 500 | Pd16Cl32 | 22.236 | 12 | −146426.75374 | 5.6649 6.4426 | −0.574 | 1.9524 |
| Our DFT code | r2scan+rvv10 | 500 | Pd16Cl32 | 22.236 | 12 | −146426.19341 | 5.6449 6.4298 | −0.272 | 2.7523 |
| Our DFT code | r2scan+rvv10 | 500 | Pd16Cl32 | 22.236 | 12 | −146426.94286 | 5.6648 6.4666 | −0.122 | 1.7179 |
| Our DFT code | r2scan+rvv10 | 500 | Pd16Cl32 | 22.236 | 12 | −146426.95983 | 5.6534 6.4712 | −0.340 | 2.0597 |
| Our DFT code | r2scan+rvv10 | 500 | Pd16Cl32 | 22.236 | 12 | −146427.09084 | 5.6493 6.4687 | −0.334 | 1.8890 |
| Our DFT code | r2scan+rvv10 | 500 | Pd16Cl32 | 22.236 | 12 | −146426.97944 | 5.6681 6.4877 | 0.176 | 1.8477 |
| Our DFT code | r2scan+rvv10 | 500 | Pd16Cl32 | 22.236 | 12 | −146426.09124 | 5.6648 6.4462 | −0.006 | 2.8216 |
